# More states and competing phases in DFT: ErAs3O9

DFT here is VASP in r²SCAN+rVV10.

S9, as DFT relaxed it:
P2/m; a 6.837, b 8.351, c 10.820, α 90.0, β 108.0, γ 90.0
Er 1b 0.000 0.500 0.000
Er 2n 0.336 0.500 0.673
Er 1g 0.500 0.000 0.500
As 4o 0.835 0.670 0.667
As 2j 0.500 0.673 0.000
As 4o 0.330 0.159 0.161
As 2k 0.000 0.832 0.500
O 2n 0.016 0.500 0.693
O 4o 0.868 0.683 0.840
O 4o 0.790 0.318 0.489
O 2n 0.317 0.500 0.969
O 2m 0.854 0.000 0.861
O 2n 0.650 0.500 0.639
O 4o 0.037 0.808 0.670
O 4o 0.369 0.187 0.343
O 4o 0.294 0.193 0.992
O 4o 0.533 0.683 0.177
O 2m 0.183 0.000 0.524
O 2m 0.483 0.000 0.802
Er has 6 O at 2.21–2.29 Å; As has 6 O at 1.78–1.92 Å.

The relaxation of S9 on the coarser k-mesh, printed by the script:
step   energy/eV  volume/Å³  force/(eV/Å)  pressure/GPa  cycles
   1  -611.76223    585.052        0.5603         2.951       9
   2  -611.94164    586.986        0.0399         0.339      12
   3  -611.94323    587.387        0.0044         0.007      12

VASP's OSZICAR for S9, on the final 4×3×3 k-mesh:
       N       E                     dE             d eps       ncg     rms          rms(c)
DAV:   1    -0.611896868221E+03   -0.61190E+03   -0.11011E+01 13038   0.200E+01    0.376E+00
DAV:   2    -0.611976266600E+03   -0.79398E-01   -0.12398E+00 12597   0.709E+00    0.222E+00
DAV:   3    -0.611970075935E+03    0.61907E-02   -0.22077E-01 12579   0.455E+00    0.717E-01
DAV:   4    -0.611973682447E+03   -0.36065E-02   -0.76606E-02 13047   0.197E+00    0.401E-01
DAV:   5    -0.611973496051E+03    0.18640E-03   -0.27926E-02 13173   0.120E+00    0.741E-02
DAV:   6    -0.611973832040E+03   -0.33599E-03   -0.61353E-03 11841   0.857E-01    0.502E-02
DAV:   7    -0.611974256964E+03   -0.42492E-03   -0.42152E-03 13695   0.290E-01    0.285E-02
DAV:   8    -0.611974368812E+03   -0.11185E-03   -0.97066E-04 10977   0.122E-01    0.155E-02
DAV:   9    -0.611974376156E+03   -0.73435E-05   -0.64217E-05  7314   0.121E-01
   1 F= -.61197438E+03 E0= -.61197438E+03  d E =-.404912E-42

S10, as DFT relaxed it:
P21/m; a 6.882, b 8.372, c 10.750, α 90.0, β 108.2, γ 90.0
Er 2e 0.913 0.750 0.090
Er 2e 0.247 0.750 0.740
As 4f 0.744 0.581 0.743
As 4f 0.414 0.581 0.086
As 4f 0.906 0.088 0.579
O 2e 0.568 0.750 0.725
O 4f 0.378 0.565 0.909
O 4f 0.717 0.939 0.575
O 2e 0.594 0.750 0.106
O 4f 0.112 0.937 0.595
O 4f 0.788 0.567 0.928
O 2e 0.933 0.750 0.778
O 4f 0.950 0.065 0.764
O 2e 0.230 0.750 0.056
O 4f 0.544 0.442 0.744
O 2e 0.276 0.750 0.461
O 2e 0.909 0.750 0.380
Er has 6 O at 2.20–2.35 Å; As has 6 O at 1.77–1.92 Å.

The relaxation of S10 on the coarser k-mesh, printed by the script:
step   energy/eV  volume/Å³  force/(eV/Å)  pressure/GPa  cycles
   1  -611.65413    585.974        0.5576         2.909       8
   2  -611.83362    587.789        0.0438         0.364      12
   3   -611.8356    588.266         0.024         0.001      12

VASP's OSZICAR for S10, on the final 4×3×3 k-mesh:
       N       E                     dE             d eps       ncg     rms          rms(c)
DAV:   1    -0.611811419048E+03   -0.61181E+03   -0.11184E+01 13587   0.187E+01    0.377E+00
DAV:   2    -0.611876043205E+03   -0.64624E-01   -0.10893E+00 13731   0.472E+00    0.220E+00
DAV:   3    -0.611868144345E+03    0.78989E-02   -0.19984E-01 14307   0.261E+00    0.760E-01
DAV:   4    -0.611866503345E+03    0.16410E-02   -0.30268E-02 12714   0.115E+00    0.437E-01
DAV:   5    -0.611864288169E+03    0.22152E-02   -0.10869E-02 13866   0.622E-01    0.708E-02
DAV:   6    -0.611864524197E+03   -0.23603E-03   -0.28270E-03 13155   0.282E-01    0.443E-02
DAV:   7    -0.611864606895E+03   -0.82698E-04   -0.35155E-04 11535   0.103E-01    0.214E-02
DAV:   8    -0.611864608818E+03   -0.19225E-05   -0.71247E-05  8205   0.620E-02
   1 F= -.61186461E+03 E0= -.61186461E+03  d E =-.169608E-30

S14, as DFT relaxed it:
P-3; a 9.394, b 9.394, c 5.247, α 90.0, β 90.0, γ 120.0
Er 2d 0.333 0.667 0.059
As 6g 0.758 0.139 0.457
O 6g 0.376 0.867 0.335
O 6g 0.785 0.232 0.183
O 6g 0.945 0.218 0.622
Er has 6 O at 2.19–2.25 Å; As has 4 O at 1.64–1.75 Å.

The relaxation of S14 on the coarser k-mesh, printed by the script:
step   energy/eV  volume/Å³  force/(eV/Å)  pressure/GPa  cycles
   1  -304.79976    404.162        0.4341         1.103       9
   2  -304.79696    396.132        0.4372         1.663      13
   3  -304.86536    401.038        0.0516         0.166      12
   4  -304.85885     399.75        0.0673          -0.1      12
   5  -304.87013    401.006        0.0072        -0.023      12

VASP's OSZICAR for S14, on the final 5×3×3 k-mesh:
       N       E                     dE             d eps       ncg     rms          rms(c)
DAV:   1    -0.304865958574E+03   -0.30487E+03   -0.48897E+00  6272   0.185E+01    0.314E+00
DAV:   2    -0.304871105732E+03   -0.51472E-02   -0.50198E-01  5744   0.440E+00    0.176E+00
DAV:   3    -0.304871887713E+03   -0.78198E-03   -0.91079E-02  7040   0.179E+00    0.511E-01
DAV:   4    -0.304870938568E+03    0.94915E-03   -0.78719E-03  5712   0.857E-01    0.144E-01
DAV:   5    -0.304871130599E+03   -0.19203E-03   -0.20694E-03  6592   0.311E-01    0.386E-02
DAV:   6    -0.304871148500E+03   -0.17901E-04   -0.20401E-04  6200   0.975E-02    0.215E-02
DAV:   7    -0.304871154500E+03   -0.60000E-05   -0.22320E-05  3616   0.488E-02
   1 F= -.30487115E+03 E0= -.30487115E+03  d E =-.639906E-25

S16, as DFT relaxed it:
P-1; a 7.051, b 7.386, c 8.019, α 91.1, β 107.4, γ 118.3
Er 2i 0.896 0.676 0.579
As 2i 0.513 0.247 0.249
As 2i 0.743 0.823 0.160
As 2i 0.835 0.206 0.734
O 2i 0.143 0.893 0.442
O 2i 0.068 0.227 0.912
O 2i 0.667 0.689 0.311
O 2i 0.649 0.709 0.668
O 2i 0.209 0.614 0.631
O 2i 0.500 0.298 0.036
O 2i 0.177 0.579 0.257
O 2i 0.591 0.024 0.780
O 2i 0.842 0.077 0.190
Er has 7 O at 2.18–2.38 Å; As has 4 O at 1.63–1.78 Å.

The relaxation of S16 on the coarser k-mesh, printed by the script:
step   energy/eV  volume/Å³  force/(eV/Å)  pressure/GPa  cycles
   1  -304.91823    348.113        0.4635         1.063       8
   2  -304.91595    341.192        0.4544          2.11      12
   3  -304.98386    344.033        0.0673         0.369      11
   4  -304.97408    345.581         0.115        -0.597      12
   5   -304.9884    344.498        0.0227        -0.004      12

VASP's OSZICAR for S16, on the final 4×4×3 k-mesh:
       N       E                     dE             d eps       ncg     rms          rms(c)
DAV:   1    -0.305004481207E+03   -0.30500E+03   -0.48829E+00 13208   0.187E+01    0.320E+00
DAV:   2    -0.304994083038E+03    0.10398E-01   -0.41579E-01 10048   0.449E+00    0.177E+00
DAV:   3    -0.304996996363E+03   -0.29133E-02   -0.12117E-01 14144   0.224E+00    0.552E-01
DAV:   4    -0.304996544714E+03    0.45165E-03   -0.70356E-03 10512   0.101E+00    0.122E-01
DAV:   5    -0.304996652057E+03   -0.10734E-03   -0.23914E-03 12416   0.452E-01    0.433E-02
DAV:   6    -0.304996697879E+03   -0.45822E-04   -0.44770E-04 12216   0.145E-01    0.251E-02
DAV:   7    -0.304996700731E+03   -0.28523E-05   -0.45696E-05  7664   0.101E-01
   1 F= -.30499670E+03 E0= -.30499670E+03  d E =-.113509E-26

S17, as DFT relaxed it:
C2/m; a 11.062, b 8.389, c 13.498, α 90.0, β 108.6, γ 90.0
Er 4i 0.010 0.500 0.265
Er 4i 0.343 0.500 0.095
As 8j 0.668 0.665 0.659
As 8j 0.670 0.667 0.171
As 4h 0.000 0.665 0.500
As 4g 0.000 0.667 0.000
O 8j 0.127 0.189 0.523
O 8j 0.293 0.313 0.186
O 4i 0.443 0.500 0.842
O 8j 0.033 0.314 0.140
O 4i 0.217 0.500 0.327
O 8j 0.044 0.314 0.647
O 4i 0.221 0.500 0.827
O 4i 0.431 0.500 0.327
O 4i 0.897 0.500 0.510
O 8j 0.301 0.306 0.694
O 8j 0.129 0.816 0.025
O 4i 0.113 0.500 0.009
Er has 6 O at 2.15–2.45 Å; As has 6 O at 1.75–2.01 Å.

The relaxation of S17 on the coarser k-mesh, printed by the script:
step   energy/eV  volume/Å³  force/(eV/Å)  pressure/GPa  cycles
   1  -611.06551    590.741        0.6022         2.929       9
   2  -611.24592    593.074        0.1118          0.32      12
   3  -611.24743    593.716        0.1011        -0.099      11
   4  -611.25113    593.512        0.0128        -0.001      12

VASP's OSZICAR for S17, on the final 4×4×2 k-mesh:
       N       E                     dE             d eps       ncg     rms          rms(c)
DAV:   1    -0.611244057655E+03   -0.61124E+03   -0.10306E+01 16200   0.175E+01    0.404E+00
DAV:   2    -0.611266887242E+03   -0.22830E-01   -0.81786E-01 17025   0.354E+00    0.241E+00
DAV:   3    -0.611264272336E+03    0.26149E-02   -0.13657E-01 17805   0.153E+00    0.630E-01
DAV:   4    -0.611260844215E+03    0.34281E-02   -0.16766E-02 15450   0.822E-01    0.239E-01
DAV:   5    -0.611260999664E+03   -0.15545E-03   -0.44736E-03 18390   0.270E-01    0.564E-02
DAV:   6    -0.611260991210E+03    0.84534E-05   -0.34773E-04 15045   0.112E-01    0.266E-02
DAV:   7    -0.611261004978E+03   -0.13768E-04   -0.56193E-05 10545   0.383E-02
   1 F= -.61126100E+03 E0= -.61126100E+03  d E =-.113539E-10

S20, as DFT relaxed it:
P1; a 6.809, b 7.315, c 8.514, α 85.6, β 70.3, γ 62.3
Er 0.630 0.429 0.815
Er 0.225 0.791 0.189
As 0.464 0.762 0.507
As 0.846 0.662 0.023
As 0.058 0.918 0.836
As 0.227 0.294 0.125
As 0.655 0.085 0.513
As 0.142 0.425 0.484
O 0.045 0.367 0.336
O 0.898 0.051 0.362
O 0.644 0.848 0.547
O 0.940 0.752 0.828
O 0.343 0.044 0.087
O 0.380 0.427 0.080
O 0.624 0.635 0.008
O 0.164 0.637 0.433
O 0.537 0.538 0.586
O 0.283 0.779 0.904
O 0.471 0.783 0.314
O 0.888 0.782 0.155
O 0.854 0.149 0.924
O 0.600 0.178 0.702
O 0.177 0.946 0.626
O 0.973 0.411 0.668
O 0.424 0.212 0.431
O 0.041 0.396 0.008
Er has 7 or 8 O at 2.20–2.49 Å; As has 4 O at 1.62–1.77 Å.

The relaxation of S20 on the coarser k-mesh, printed by the script:
step   energy/eV  volume/Å³  force/(eV/Å)  pressure/GPa  cycles
   1  -304.67959    355.832        0.4608         1.145       8
   2  -304.67889    348.758        0.4508         2.163      12
   3  -304.74224    351.346        0.0707         0.304      11
   4   -304.7271    352.149        0.1648        -0.482      12
   5  -304.74741    352.161        0.0412        -0.049      13
   6  -304.74265    352.563        0.0762        -0.207      11
   7  -304.75108    352.105        0.0178        -0.011      11

VASP's OSZICAR for S20, on the final 4×4×3 k-mesh:
       N       E                     dE             d eps       ncg     rms          rms(c)
DAV:   1    -0.304765717965E+03   -0.30477E+03   -0.49158E+00 13336   0.187E+01    0.306E+00
DAV:   2    -0.304748834545E+03    0.16883E-01   -0.41805E-01  9568   0.491E+00    0.171E+00
DAV:   3    -0.304753409295E+03   -0.45747E-02   -0.14399E-01 13960   0.243E+00    0.586E-01
DAV:   4    -0.304752821840E+03    0.58746E-03   -0.87894E-03 10544   0.123E+00    0.159E-01
DAV:   5    -0.304753023525E+03   -0.20168E-03   -0.37362E-03 12696   0.551E-01    0.483E-02
DAV:   6    -0.304753073705E+03   -0.50181E-04   -0.51592E-04 12328   0.153E-01    0.300E-02
DAV:   7    -0.304753075844E+03   -0.21383E-05   -0.62577E-05  9288   0.928E-02
   1 F= -.30475308E+03 E0= -.30475308E+03  d E =-.259433E-28

S25, as DFT relaxed it:
P-1; a 6.951, b 7.094, c 14.332, α 88.0, β 83.9, γ 77.8
Er 2i 0.138 0.095 0.390
Er 2i 0.420 0.241 0.922
As 2i 0.045 0.340 0.609
As 2i 0.478 0.315 0.671
As 2i 0.611 0.224 0.322
As 2i 0.720 0.213 0.099
As 2i 0.141 0.238 0.154
As 2i 0.944 0.320 0.831
O 2i 0.385 0.854 0.793
O 2i 0.463 0.114 0.390
O 2i 0.314 0.790 0.389
O 2i 0.707 0.633 0.405
O 2i 0.516 0.542 0.695
O 2i 0.052 0.149 0.543
O 2i 0.162 0.790 0.654
O 2i 0.097 0.447 0.403
O 2i 0.227 0.092 0.237
O 2i 0.986 0.780 0.282
O 2i 0.712 0.309 0.858
O 2i 0.706 0.700 0.930
O 2i 0.029 0.872 0.893
O 2i 0.009 0.451 0.206
O 2i 0.648 0.072 0.026
O 2i 0.903 0.761 0.091
O 2i 0.325 0.556 0.922
O 2i 0.390 0.229 0.770
Er has 7 O at 2.19–2.49 Å; As has 4 O at 1.63–1.77 Å.

The relaxation of S25 on the coarser k-mesh, printed by the script:
step   energy/eV  volume/Å³  force/(eV/Å)  pressure/GPa  cycles
   1  -609.27292    695.844        0.4593         1.159       7
   2  -609.27554    682.014        0.4567         1.924      13
   3  -609.39725    685.332        0.0836         0.456      11
   4  -609.33647     692.99        0.2088        -0.809      11
   5  -609.41389    688.542        0.0573        -0.116      12
   6   -609.4046    687.623        0.0729        -0.093      13
   7    -609.417     686.88        0.0271         0.079      11

VASP's OSZICAR for S25, on the final 4×4×2 k-mesh:
       N       E                     dE             d eps       ncg     rms          rms(c)
DAV:   1    -0.609530907548E+03   -0.60953E+03   -0.92410E+00 20280   0.175E+01    0.418E+00
DAV:   2    -0.609422115894E+03    0.10879E+00   -0.96124E-01 15240   0.612E+00    0.218E+00
DAV:   3    -0.609440001674E+03   -0.17886E-01   -0.36752E-01 21990   0.244E+00    0.102E+00
DAV:   4    -0.609438457178E+03    0.15445E-02   -0.20949E-02 18930   0.105E+00    0.311E-01
DAV:   5    -0.609438389548E+03    0.67629E-04   -0.57693E-03 19335   0.480E-01    0.619E-02
DAV:   6    -0.609438482859E+03   -0.93311E-04   -0.98800E-04 19860   0.134E-01    0.383E-02
DAV:   7    -0.609438478854E+03    0.40052E-05   -0.44741E-05 11595   0.580E-02
   1 F= -.60943848E+03 E0= -.60943848E+03  d E =-.177538E-24

S27, as DFT relaxed it:
P1; a 7.082, b 9.922, c 10.344, α 90.6, β 98.4, γ 102.5
Er 0.636 0.681 0.946
Er 0.380 0.324 0.067
Er 0.612 0.181 0.443
Er 0.358 0.817 0.556
As 0.239 0.487 0.755
As 0.780 0.465 0.683
As 0.172 0.787 0.998
As 0.842 0.209 0.003
As 0.211 0.539 0.306
As 0.747 0.496 0.250
As 0.248 0.986 0.252
As 0.791 0.962 0.190
As 0.174 0.293 0.506
As 0.828 0.707 0.494
As 0.220 0.037 0.810
As 0.765 0.013 0.745
O 0.744 0.154 0.840
O 0.336 0.734 0.928
O 0.299 0.868 0.146
O 0.668 0.253 0.068
O 0.326 0.514 0.186
O 0.969 0.450 0.257
O 0.870 0.547 0.549
O 0.377 0.479 0.898
O 0.935 0.266 0.479
O 0.653 0.516 0.096
O 0.691 0.569 0.769
O 0.995 0.446 0.782
O 0.059 0.310 0.014
O 0.601 0.366 0.309
O 0.661 0.817 0.121
O 0.332 0.178 0.895
O 0.288 0.627 0.672
O 0.962 0.688 0.019
O 0.789 0.658 0.326
O 0.285 0.445 0.439
O 0.257 0.340 0.671
O 0.618 0.734 0.523
O 0.342 0.961 0.722
O 0.007 0.064 0.714
O 0.890 0.054 0.064
O 0.385 0.966 0.392
O 0.102 0.924 0.916
O 0.644 0.019 0.596
O 0.708 0.059 0.287
O 0.008 0.928 0.275
O 0.030 0.822 0.540
O 0.703 0.863 0.811
O 0.643 0.317 0.623
O 0.218 0.692 0.369
O 0.305 0.144 0.199
O 0.291 0.175 0.473
Er has 7 O at 2.21–2.50 Å; As has 4 O at 1.63–1.77 Å.

The relaxation of S27 on the coarser k-mesh, printed by the script:
step   energy/eV  volume/Å³  force/(eV/Å)  pressure/GPa  cycles
   1  -609.13281     708.68        0.4481         1.159       9
   2  -609.11483      694.6        0.4481         2.097      13
   3  -609.25054    699.665        0.1223         0.466      11
   4  -609.25089    701.979        0.1362        -0.208      13
   5  -609.25234    703.288        0.2201        -0.271      13
   6  -609.25384    703.492        0.1239        -0.332      12
   7  -609.26686    702.129        0.0416        -0.039      13
   8   -609.2653    701.356        0.0332         0.063      11

VASP's OSZICAR for S27, on the final 4×3×3 k-mesh:
       N       E                     dE             d eps       ncg     rms          rms(c)
DAV:   1    -0.609209165321E+03   -0.60921E+03   -0.10528E+01 18450   0.192E+01    0.403E+00
DAV:   2    -0.609282328212E+03   -0.73163E-01   -0.11772E+00 18070   0.483E+00    0.235E+00
DAV:   3    -0.609274749549E+03    0.75787E-02   -0.14742E-01 19500   0.249E+00    0.597E-01
DAV:   4    -0.609274607513E+03    0.14204E-03   -0.23751E-02 17760   0.116E+00    0.234E-01
DAV:   5    -0.609274598431E+03    0.90823E-05   -0.75966E-03 19370   0.522E-01    0.691E-02
DAV:   6    -0.609274662366E+03   -0.63935E-04   -0.12336E-03 17420   0.282E-01    0.353E-02
DAV:   7    -0.609274693467E+03   -0.31101E-04   -0.40780E-04 17910   0.114E-01    0.168E-02
DAV:   8    -0.609274691006E+03    0.24607E-05   -0.77950E-05 10720   0.659E-02
   1 F= -.60927469E+03 E0= -.60927469E+03  d E =-.982790E-13
